# The study of a defect in HSE06 for S3: RbMgAuBr4

Its self-consistent runs, the preliminary ones and those for corrections included. Energies and band edges depend on the cutoff and k-points, and different programs and functionals share no zero. A gap that is reported also takes in k-points off these meshes
| Program | Functional | Cutoff (eV) | Cell | Å³/atom | k-points | Energy (eV) | Band edges on its mesh (eV) | Pressure (GPa) | Largest force (eV/Å) |
| --- | --- | --- | --- | --- | --- | --- | --- | --- | --- |
| Our DFT code | r2scan+rvv10 | 500 | Rb4Mg4Au4Br16 | 29.873 | 10 | −118152.24306 | 4.1128 6.5962 | −0.005 | 0.0335 |
| Our DFT code | r2scan+rvv10 | 500 | Rb4Mg4Au4Br16 | 29.806 | 10 | −118152.24519 | 4.1522 6.6188 | 0.004 | 0.0089 |
| Our DFT code | r2scan+rvv10 | 500 | Rb4Mg4Au4Br16 | 29.806 | 31 | −118152.24527 | 4.1635 6.6188 | 0.004 | 0.0089 |
| Our DFT code | r2scan (the frozen core as stored) | 500 | Rb4Mg4Au4Br16 | 29.806 | 10 | −118194.71646 | 4.1679 6.6614 | 0.768 | 0.0246 |
| Our DFT code | r2scan (the frozen core as stored) | 500 | Rb4Mg4Au4Br16 | 29.806 | 31 | −118194.71653 | 4.1787 6.6614 | 0.768 | 0.0246 |
| Our DFT code | r2scan (the frozen core as stored) | 500 | Rb4Mg4Au4Br16 | 29.806 | 31 | −118194.71653 | 4.1787 6.6614 |  |  |
| Our DFT code | hse06 (the frozen core as stored) | 500 | Rb4Mg4Au4Br16 | 29.806 | 6 | −117980.00096 | 3.7294 6.9321 |  |  |
| Our DFT code | r2scan (the frozen core as stored) | 500 | Rb4Mg4Au4Br16 | 29.806 | 16 | −118194.71654 | 4.1787 6.6614 | 0.768 | 0.0246 |
| VASP | r2scan | 330 | Rb4Mg4Au4Br16 | 29.806 | 16 | −523.99346 |  | 0.686 | 0.0903 |
| VASP | r2scan+rvv10 | 330 | Rb4Mg4Au4Br16 | 29.806 | 16 | −518.10305 |  | 0.029 | 0.0681 |
| Our DFT code | r2scan | 500 | Rb4Mg4Au4Br16 | 29.806 | 10 | −118194.71565 | 4.1717 6.6697 | 0.788 | 0.0224 |
| Our DFT code | r2scan | 500 | Rb4Mg4Au4Br16 | 29.806 | 31 | −118194.71571 | 4.1824 6.6697 | 0.788 | 0.0224 |
| Our DFT code | r2scan | 500 | Rb4Mg4Au4Br16 | 29.806 | 10 | −118194.71565 | 4.1717 6.6697 |  |  |
| Our DFT code | r2scan | 500 | Rb4Mg4Au4Br16 | 29.806 | 13 | −118194.71567 | 4.1978 6.6697 |  |  |

Its other runs
| Program | Run | Functional | Cutoff or basis | Atoms | k-mesh | Charge | Energy (eV) | Levels round the gap (eV) |
| --- | --- | --- | --- | --- | --- | --- | --- | --- |
| VASP | supercell | pbesol | 300 eV | 56 | one point |  | −176.01108 | 0.432 0.572 2.940 3.276 |
| VASP | supercell | pbesol | 300 eV | 57 | one point | +1 | −180.13061 | 0.601 0.751 2.994 3.328 |
| VASP | supercell | pbesol | 300 eV | 57 | one point | +1 | −180.24053 | 0.521 0.737 2.988 3.411 |
| VASP | supercell | pbesol | 300 eV | 57 | one point | +3 | −181.27848 | 0.002 0.261 0.430 2.858 |
| VASP | supercell | pbesol | 300 eV | 57 | one point | +3 | −181.37057 | 0.003 0.253 0.440 2.814 |
| VASP | supercell | pbesol | 300 eV | 57 | one point | -1 | −176.83124 | 0.690 0.842 2.922 3.277 |
| VASP | supercell | pbesol | 300 eV | 57 | one point | -1 | −176.56922 | 0.637 1.248 3.283 3.453 |
| VASP | supercell | pbesol | 300 eV | 57 | one point | -3 | −173.37388 | 0.782 1.154 3.128 3.373 |
| VASP | supercell | pbesol | 300 eV | 57 | one point | -3 | −172.52595 | 1.198 1.499 2.730 3.291 |
| VASP | supercell | pbesol | 300 eV | 57 | one point | -2 | −174.94623 | 0.838 1.985 2.945 3.239; 0.739 0.881 2.091 2.982 |
| VASP | supercell | pbesol | 300 eV | 57 | one point |  | −177.97556 | 0.691 1.245 3.254 3.474; 0.501 0.702 1.403 3.289 |
| VASP | supercell | pbesol | 300 eV | 57 | one point |  | −177.83084 | 0.643 1.022 3.010 3.284; 0.277 0.651 1.231 3.035 |
| VASP | supercell | pbesol | 300 eV | 57 | one point | +2 | −180.90641 | 0.316 0.489 2.891 3.314; 0.051 0.425 0.607 2.917 |
| VASP | supercell | r2scan+rvv10 | 330 eV | 56 | one point |  | −1036.21666 | 0.204 0.347 3.034 3.377 |
| VASP | supercell | r2scan+rvv10 | 330 eV | 57 | one point | +1 | −1086.78145 | 0.281 0.523 3.083 3.507 |
| VASP | supercell | r2scan+rvv10 | 330 eV | 57 | one point | -1 | −1083.43840 | 0.496 0.688 3.012 3.414 |
| VASP | supercell | r2scan+rvv10 | 330 eV | 57 | one point |  | −1084.36633 | 0.424 0.830 3.076 3.378; 0.018 0.435 1.242 3.114 |
